# Band alignment by G₀W₀ for ZnSb4O7: ZnSb12O19

Its self-consistent runs, the preliminary ones and those for corrections included. Energies and band edges depend on the program, functional, cutoff and k-points. A gap that is reported also takes in k-points off these meshes. VASP's pressures are less well converged than its energies
| Program | Functional | Cutoff (eV) | Cell | Å³/atom | k-points | Energy (eV) | Band edges on its mesh (eV) | Pressure (GPa) | Largest force (eV/Å) |
| --- | --- | --- | --- | --- | --- | --- | --- | --- | --- |
| Our DFT code | r2scan+rvv10 | 500 | Zn2Sb8O14 | 15.735 | 19 | −66580.27076 | 7.8474 10.4826 | −0.567 | 0.1085 |
| Our DFT code | r2scan+rvv10 | 500 | Zn2Sb8O14 | 15.735 | 61 | −66580.27081 | 7.8612 10.4113 | −0.567 | 0.1085 |
| Our DFT code | r2scan+rvv10 | 500 | Zn2Sb8O14 | 15.735 | 19 | −66580.27076 | 7.8474 10.4826 |  |  |
| Our DFT code | r2scan+rvv10 | 500 | Sb16O28Zn4 | 34.652 | 4 | −133156.01198 | 1.0021 3.3285 | 0.198 | 0.6960 |
| Our DFT code | r2scan+rvv10 | 500 | Sb16O28Zn4 | 34.652 | 5 | −133156.00508 | 1.0022 3.3505 | 0.199 | 0.6945 |
| Our DFT code | r2scan+rvv10 | 500 | Zn2Sb8O14 | 15.735 | 19 | −66580.27079 | 7.8474 10.4527 | −0.567 | 0.1085 |
| Our DFT code | r2scan+rvv10 | 500 | O28Sb16Zn4 | 33.662 | 4 | −133156.50671 | 0.4938 3.3446 | −0.295 | 0.5378 |
| Our DFT code | r2scan+rvv10 | 500 | O28Sb16Zn4 | 33.662 | 5 | −133156.49649 | 0.4779 3.3453 | −0.294 | 0.5383 |
| Our DFT code | r2scan+rvv10 | 500 | Zn2Sb8O14 | 15.735 | 23 | −66580.27075 | 7.8474 10.4595 | −0.567 | 0.1085 |
| Our DFT code | r2scan+rvv10 | 500 | O28Sb16Zn4 | 29.054 | 5 | −133156.78600 | 1.7410 4.4968 | 0.099 | 0.0164 |
| Our DFT code | r2scan+rvv10 | 500 | O28Sb16Zn4 | 29.054 | 5 | −133156.77658 | 1.7413 4.4972 | 0.100 | 0.0163 |
| Our DFT code | r2scan+rvv10 | 500 | Zn2Sb8O14 | 15.735 | 14 | −66580.27091 | 7.8474 10.5392 | −0.567 | 0.1086 |
| Our DFT code | r2scan+rvv10 | 500 | Sb16O28Zn4 | 32.548 | 4 | −133155.36067 | 0.8944 3.4288 | −0.247 | 0.0115 |
| Our DFT code | r2scan+rvv10 | 500 | Sb16O28Zn4 | 32.548 | 5 | −133155.35114 | 0.8947 3.4558 | −0.246 | 0.0117 |
| Our DFT code | r2scan+rvv10 | 500 | Zn2Sb8O14 | 15.735 | 19 | −66580.27084 | 7.8694 10.4595 | −0.567 | 0.1085 |
| Our DFT code | r2scan+rvv10 | 500 | O42Sb24Zn6 | 27.687 | 4 | −199736.87676 | 1.9190 4.6607 | −0.070 | 0.3971 |
| Our DFT code | r2scan+rvv10 | 500 | O42Sb24Zn6 | 27.687 | 5 | −199736.86502 | 1.9189 4.6990 | −0.068 | 0.3994 |
| VASP | r2scan+rvv10 | 600 | Zn2Sb8O14 | 15.735 | 19 | −335.00473 |  | 0.003 | 0.0221 |
| Our DFT code | r2scan+rvv10 | 500 | Zn2O2 | 11.795 | 24 | −7787.06339 | 6.9759 8.1539 | −1.195 | 0.0208 |
| Our DFT code | r2scan+rvv10 | 500 | Zn2O2 | 11.702 | 24 | −7787.06487 | 7.0950 8.2875 | −0.001 | 0.0005 |
| Our DFT code | r2scan+rvv10 | 500 | Zn2O2 | 11.702 | 76 | −7787.06541 | 7.0944 8.2872 | 0.001 | 0.0004 |
| Our DFT code | r2scan+rvv10 | 500 | Zn2O2 | 11.702 | 24 | −7787.06487 | 7.0950 8.2875 |  |  |
| Our DFT code | r2scan+rvv10 | 500 | Zn12O12 | 20.135 | 9 | −46719.66264 | 1.8198 2.9319 | 0.616 | 0.0137 |
| Our DFT code | r2scan+rvv10 | 500 | Zn12O12 | 20.135 | 12 | −46719.66636 | 1.8181 2.9310 | 0.617 | 0.0131 |
| Our DFT code | r2scan+rvv10 | 500 | Zn2O2 | 11.702 | 96 | −7787.06496 | 7.0949 8.2874 | −0.001 | 0.0002 |
| Our DFT code | r2scan+rvv10 | 500 | Zn16O16 | 18.027 | 9 | −62293.78756 | 2.7261 3.7711 | 0.544 | 0.0300 |
| Our DFT code | r2scan+rvv10 | 500 | Zn16O16 | 18.027 | 12 | −62293.79354 | 2.7247 3.7702 | 0.544 | 0.0302 |
| Our DFT code | r2scan+rvv10 | 500 | Zn2O2 | 11.702 | 24 | −7787.06468 | 7.0952 8.2875 | −0.002 | 0.0003 |

Further known sources of error: the limited number of empty bands.
